# Phonons of GaBO3 in DFT: Y3Ga5B8O24

Calculated with VASP (r²SCAN+rVV10) and phonopy.

## The displacements

| Run | Atom | Displacement (Å) | Energy above the undisplaced cell (meV) | Restoring force over displacement (eV/Å²) | Electronic steps |
| --- | --- | --- | --- | --- | --- |
| 1 | B 1 | 0.0085 0.0049 0.0175 | 5.31 | 24.093 | 37 |
| 2 | O 17 | −0.0200 0.0000 0.0000 | 5.37 | 22.543 | 21 |
| 3 | O 17 | 0.0085 0.0049 0.0175 | 2.24 | 8.673 | 40 |
| 4 | Ga 65 | 0.0085 0.0049 0.0175 | 3.79 | 16.403 | 29 |
| 5 | O 17 | 0.0200 0.0000 0.0000 | 4.69 | 22.650 | 21 |
| 6 | B 1 | −0.0085 −0.0049 −0.0175 | 5.32 | 24.086 | 38 |
| 7 | O 17 | −0.0085 −0.0049 −0.0175 | 2.11 | 8.672 | 51 |
| 8 | Ga 65 | −0.0085 −0.0049 −0.0175 | 3.82 | 16.409 | 64 |

## The run that the report quotes

```
DAV:  15    -0.759948033723E+03    0.53256E-04   -0.52263E-05   672   0.687E-02    0.407E-02
DAV:  16    -0.759948396175E+03   -0.36245E-03   -0.30898E-05   672   0.787E-02    0.175E-02
DAV:  17    -0.759948338971E+03    0.57204E-04   -0.75965E-06   624   0.215E-02    0.654E-03
DAV:  18    -0.759948310518E+03    0.28452E-04   -0.19504E-06   560   0.118E-02    0.242E-03
DAV:  19    -0.759948297301E+03    0.13218E-04   -0.17246E-06   544   0.599E-03    0.229E-03
DAV:  20    -0.759948311789E+03   -0.14488E-04   -0.11291E-06   536   0.611E-03    0.226E-03
DAV:  21    -0.759948311905E+03   -0.11602E-06   -0.59067E-07   528   0.242E-03
   1 F= -.75994831E+03 E0= -.75994831E+03  d E =-.474464E-16
```

```
  FREE ENERGIE OF THE ION-ELECTRON SYSTEM (eV)
  ---------------------------------------------------
  free  energy   TOTEN  =      -759.94831190 eV

  energy  without entropy=     -759.94831190  energy(sigma->0) =     -759.94831190
 POSITION                                       TOTAL-FORCE (eV/Angst)
 -----------------------------------------------------------------------------------
     -2.28488     -1.31918      5.89952         0.205811     -0.149228     -0.019562
      0.00000     -5.27671      5.89952         0.005949      0.018748      0.000595
      4.56976     -5.27671      5.89952        -0.004557     -0.014892      0.000080
      2.28488     -1.31918      5.89952        -0.022281      0.004278      0.000967
     -4.56976     -2.63835      1.17990        -0.001010     -0.001618     -0.001325
     -2.28488     -6.59589      1.17990        -0.001881      0.000791      0.000153
      2.28488     -6.59589      1.17990         0.002329     -0.001525      0.000583
      0.00000     -2.63835      1.17990        -0.000526      0.001400      0.002296
     -0.00000     -2.63836      8.25933        -0.002732     -0.000517     -0.007855
     -2.28488      1.31918      8.25933         0.000530      0.005614      0.000456
      2.28488      1.31918      8.25933         0.000758     -0.002034     -0.000100
      4.56976     -2.63836      8.25933        -0.011729     -0.002776      0.002225
     -2.28488     -3.95753      3.53971         0.017221     -0.007433     -0.000493
     -4.56976     -0.00000      3.53971        -0.002012      0.005017     -0.002863
     -0.00000     -0.00000      3.53971        -0.004184     -0.009716     -0.001585
      2.28488     -3.95753      3.53971        -0.004752      0.002513      0.001073
     -1.57735     -2.51002      5.89952        -0.433918      0.169825      0.081232
     -3.88223      1.44751      5.89952         0.020455     -0.047199      0.001727
      0.68753      1.44751      5.89952         0.017027     -0.027395      0.000177
      2.97241     -2.51002      5.89952         0.030163     -0.034783     -0.001715
     -3.88223     -3.82920      1.17990         0.019425     -0.031783      0.001719
     -6.16711      0.12834      1.17990         0.020500     -0.033709     -0.000462
     -1.59735      0.12834      1.17990         0.017018     -0.032038     -0.000233
      0.68753     -3.82920      1.17990         0.020562     -0.033992     -0.003410
     -1.37506     -5.27671      5.89952        -0.045575     -0.010186     -0.000802
     -3.65995     -1.31918      5.89952         0.064021     -0.076491     -0.006613
      0.90982     -1.31918      5.89952         0.003317      0.017890      0.004682
      3.19470     -5.27671      5.89952        -0.028507      0.002707      0.000538
     -3.65995     -6.59589      1.17990        -0.037149      0.000303      0.000888
     -5.94483     -2.63835      1.17990        -0.037899      0.001033      0.000399
     -1.37506     -2.63835      1.17990        -0.038907     -0.000586     -0.001359
      0.90982     -6.59589      1.17990        -0.038821      0.000429     -0.001466
     -1.59735     -0.12834      5.89952        -0.009489      0.034211      0.001181
      0.68753     -4.08587      5.89952         0.041780      0.004892      0.006615
      5.25730     -4.08587      5.89952         0.041138      0.060606      0.001895
      2.97241     -0.12834      5.89952         0.034204      0.033959      0.002743
     -3.88223     -1.44751      1.17990         0.019308      0.033533      0.000790
     -1.59735     -5.40505      1.17990         0.019041      0.032655     -0.002061
      2.97241     -5.40505      1.17990         0.017655      0.033628     -0.000507
      0.68753     -1.44751      1.17990         0.019365      0.032457     -0.001584
     -0.90982      1.31918      8.25933         0.037374     -0.000572     -0.000838
      1.37506     -2.63836      8.25933         0.041187      0.000544      0.002473
      5.94483     -2.63836      8.25933         0.049995     -0.001220     -0.018651
      3.65995      1.31918      8.25933         0.038332     -0.001463     -0.000422
     -3.19470     -0.00000      3.53971         0.036548     -0.002297      0.002909
     -0.90982     -3.95753      3.53971         0.032205     -0.011419     -0.016344
      3.65995     -3.95753      3.53971         0.041693      0.000538      0.001475
      1.37506     -0.00000      3.53971         0.041430      0.001771     -0.000603
     -0.68753     -3.82920      8.25933        -0.018351     -0.038623      0.010235
     -2.97241      0.12834      8.25933        -0.022355     -0.037635     -0.003665
      1.59735      0.12834      8.25933        -0.017398     -0.031180      0.001446
      3.88223     -3.82920      8.25933        -0.014938     -0.030095     -0.000437
     -2.97241     -5.14837      3.53971        -0.022422     -0.032189      0.000595
     -5.25730     -1.19084      3.53971        -0.015001     -0.034869      0.004337
     -0.68753     -1.19084      3.53971        -0.018265     -0.018177     -0.015117
      1.59735     -5.14837      3.53971        -0.017380     -0.034979     -0.000525
     -0.68753     -1.44751      8.25933        -0.022753      0.040136      0.013319
      1.59735     -5.40505      8.25933        -0.017039      0.029349      0.001287
      6.16711     -5.40505      8.25933        -0.020704      0.035421     -0.000747
      3.88223     -1.44751      8.25933        -0.012121      0.031701     -0.004667
     -2.97241     -2.76669      3.53971        -0.020803      0.039068      0.018464
     -0.68753     -6.72422      3.53971        -0.017775      0.029806     -0.000037
      3.88223     -6.72422      3.53971        -0.020747      0.036675      0.001680
      1.59735     -2.76669      3.53971        -0.014755      0.032029     -0.003025
      6.85465     -3.95753      7.07942         0.040881      0.009126     -0.018251
      4.56976     -0.00000      7.07942        -0.012191      0.020081      0.013482
     -0.00000     -0.00000      7.07942         0.006959     -0.012446     -0.003099
      2.28488     -3.95753      7.07942        -0.013519      0.000126     -0.005706
      4.56976     -5.27671      2.35981         0.000290     -0.001792     -0.000546
      2.28488     -1.31918      2.35981        -0.004295     -0.000943      0.001248
     -2.28488     -1.31918      2.35981         0.008255      0.002739     -0.000588
      0.00000     -5.27671      2.35981        -0.003380      0.004610      0.004946
      0.00000      0.00000      0.00000        -0.000778      0.003212     -0.000876
      2.28488     -3.95753      0.00000         0.007573      0.002712      0.005188
     -2.28488     -3.95753      0.00000        -0.004130     -0.000697      0.000939
     -4.56976      0.00000      0.00000        -0.000195     -0.001504      0.001870
      2.28488      1.31918      4.71962         0.001102      0.000295     -0.000473
      4.56976     -2.63835      4.71962        -0.018984     -0.009925     -0.016375
      0.00000     -2.63835      4.71962         0.054930     -0.002097     -0.030912
     -2.28488      1.31918      4.71962        -0.000127      0.005593     -0.003007
 -----------------------------------------------------------------------------------
    total drift:                                0.000363      0.000158     -0.000321
```

## Frequencies at the wave vectors that the supercell holds, in THz

(0.000, 0.000, 0.500): 4.39 4.39 4.39 4.39 6.98 6.98 8.96 8.96 8.96 8.96 11.07 11.07 11.64 11.64 11.64 11.64 14.90 14.90 20.64 20.64 20.64 20.64 23.66 23.66 28.31 28.31 37.05 37.05 37.05 37.05

(0.500, 0.000, 0.500): 4.52 4.71 5.43 5.71 6.86 7.42 8.58 8.59 9.67 10.06 10.53 10.56 12.07 12.99 13.15 13.41 13.56 13.89 19.11 19.35 20.57 21.09 21.68 22.11 28.41 28.41 37.18 38.12 38.80 40.43

(0.500, 0.500, 0.000): 5.38 5.38 5.60 5.60 6.95 6.95 7.76 7.76 10.16 10.16 10.78 10.78 11.98 11.98 12.55 12.55 14.13 14.13 19.27 19.27 20.92 20.92 21.93 21.93 28.39 28.39 37.71 37.71 40.09 40.09
